# A shear to the peak of the stress for F1-1: Ba12Mg7Be2As6Cl24

Its self-consistent runs, the preliminary ones and those for corrections included. Energies and band edges depend on the cutoff and k-points, and different programs and functionals share no zero. A gap that is reported also takes in k-points off these meshes
| Program | Functional | Cutoff (eV) | Cell | Å³/atom | k-points | Energy (eV) | Band edges on its mesh (eV) | Pressure (GPa) | Largest force (eV/Å) |
| --- | --- | --- | --- | --- | --- | --- | --- | --- | --- |
| Our DFT code | r2scan+rvv10 | 500 | Ba12Mg7Be2As6Cl24 | 28.422 | 6 | −140497.12495 | 5.6303 7.7082 | 0.000 | 0.0018 |
| Our DFT code | r2scan+rvv10 | 500 | Ba12Mg7Be2As6Cl24 | 28.422 | 18 | −140497.12853 | 5.6301 7.7079 | 0.001 | 0.0043 |
| Our DFT code | r2scan+rvv10 | 500 | Ba12Mg7Be2As6Cl24 | 28.422 | 7 | −140497.11989 | 5.6398 7.7474 | 0.008 | 0.0015 |
| Our DFT code | r2scan+rvv10 | 500 | Ba12Mg7Be2As6Cl24 | 28.707 | 7 | −140497.09856 | 5.5623 7.6634 | −0.278 | 0.0013 |
| Our DFT code | r2scan+rvv10 | 500 | Ba12Mg7Be2As6Cl24 | 28.707 | 7 | −140497.09129 | 5.5242 7.6790 | −0.328 | 0.0010 |
| Our DFT code | r2scan+rvv10 | 500 | Ba12Mg7Be2As6Cl24 | 28.707 | 7 | −140497.10035 | 5.5678 7.6845 | −0.260 | 0.0012 |
| Our DFT code | r2scan+rvv10 | 500 | Ba12Mg7Be2As6Cl24 | 28.422 | 7 | −140497.11312 | 5.6219 7.7603 | 0.010 | 0.0006 |
| Our DFT code | r2scan+rvv10 | 500 | Ba12Mg7Be2As6Cl24 | 28.422 | 7 | −140497.11485 | 5.6299 7.7480 | −0.004 | 0.0007 |
| Our DFT code | r2scan+rvv10 | 500 | Ba12Mg7Be2As6Cl24 | 28.431 | 7 | −140497.11991 | 5.6375 7.7445 | −0.002 | 0.0011 |
| Our DFT code | r2scan+rvv10 | 500 | Ba12Mg7Be2As6Cl24 | 28.455 | 7 | −140496.99374 | 5.6619 7.7276 | 0.013 | 0.0014 |
| Our DFT code | r2scan+rvv10 | 500 | Ba12Mg7Be2As6Cl24 | 28.471 | 7 | −140496.99428 | 5.6557 7.7278 | −0.005 | 0.0017 |
| Our DFT code | r2scan+rvv10 | 500 | Ba12Mg7Be2As6Cl24 | 28.467 | 7 | −140496.99430 | 5.6566 7.7278 | −0.001 | 0.0015 |
| Our DFT code | r2scan+rvv10 | 500 | Ba12Mg7Be2As6Cl24 | 28.516 | 7 | −140496.61303 | 5.6884 7.7188 | 0.100 | 0.0008 |
| Our DFT code | r2scan+rvv10 | 500 | Ba12Mg7Be2As6Cl24 | 28.618 | 7 | −140496.61739 | 5.6596 7.6911 | 0.027 | 0.0011 |
| Our DFT code | r2scan+rvv10 | 500 | Ba12Mg7Be2As6Cl24 | 28.660 | 7 | −140496.61830 | 5.6475 7.6791 | −0.004 | 0.0022 |
| Our DFT code | r2scan+rvv10 | 500 | Ba12Mg7Be2As6Cl24 | 28.853 | 7 | −140496.03109 | 5.6611 7.6439 | 0.112 | 0.0018 |
| Our DFT code | r2scan+rvv10 | 500 | Ba12Mg7Be2As6Cl24 | 29.015 | 7 | −140496.04039 | 5.6230 7.6077 | 0.031 | 0.0006 |
| Our DFT code | r2scan+rvv10 | 500 | Ba12Mg7Be2As6Cl24 | 29.058 | 7 | −140496.04243 | 5.6146 7.5960 | −0.002 | 0.0007 |
| Our DFT code | r2scan+rvv10 | 500 | Ba12Mg7Be2As6Cl24 | 29.454 | 7 | −140495.35457 | 5.6029 7.5231 | 0.109 | 0.0013 |
| Our DFT code | r2scan+rvv10 | 500 | Ba12Mg7Be2As6Cl24 | 29.600 | 7 | −140495.36242 | 5.5864 7.4878 | 0.017 | 0.0009 |
| Our DFT code | r2scan+rvv10 | 500 | Ba12Mg7Be2As6Cl24 | 29.626 | 7 | −140495.36232 | 5.5838 7.4799 | 0.004 | 0.0015 |
| Our DFT code | r2scan+rvv10 | 500 | Ba12Mg7Be2As6Cl24 | 30.195 | 7 | −140494.79388 | 5.5201 7.4045 | −0.021 | 0.0006 |
| Our DFT code | r2scan+rvv10 | 500 | Ba12Mg7Be2As6Cl24 | 30.181 | 7 | −140494.82090 | 5.5337 7.4504 | 0.018 | 0.0012 |
| Our DFT code | r2scan+rvv10 | 500 | Ba12Mg7Be2As6Cl24 | 30.195 | 7 | −140494.82275 | 5.5345 7.4401 | −0.003 | 0.0019 |
| Our DFT code | r2scan+rvv10 | 500 | Ba12Mg7Be2As6Cl24 | 30.185 | 7 | −140494.82217 | 5.5394 7.4403 | −0.003 | 0.0009 |
| Our DFT code | r2scan+rvv10 | 500 | Ba12Mg7Be2As6Cl24 | 29.342 | 7 | −140495.70826 | 5.5988 7.5377 | −0.020 | 0.0011 |
| Our DFT code | r2scan+rvv10 | 500 | Ba12Mg7Be2As6Cl24 | 29.315 | 7 | −140495.70855 | 5.6001 7.5436 | −0.003 | 0.0016 |
| Our DFT code | r2scan+rvv10 | 500 | Ba12Mg7Be2As6Cl24 | 29.906 | 7 | −140495.07362 | 5.5752 7.4574 | 0.075 | 0.0013 |
| Our DFT code | r2scan+rvv10 | 500 | Ba12Mg7Be2As6Cl24 | 30.015 | 7 | −140495.09285 | 5.5574 7.4633 | −0.009 | 0.0013 |
| Our DFT code | r2scan+rvv10 | 500 | Ba12Mg7Be2As6Cl24 | 29.994 | 7 | −140495.09451 | 5.5650 7.4675 | −0.012 | 0.0013 |
| Our DFT code | r2scan+rvv10 | 500 | Ba12Mg7Be2As6Cl24 | 29.965 | 7 | −140495.09298 | 5.5764 7.4725 | −0.001 | 0.0005 |
| Our DFT code | r2scan+rvv10 | 500 | Ba12Mg7Be2As6Cl24 | 29.186 | 7 | −140495.87828 | 5.6067 7.5691 | −0.006 | 0.0010 |
